# A search for the first reaction for F1-3: KTl2Zn12Ag6Au3F36

Its self-consistent runs, the preliminary ones and those for corrections included. Energies and band edges depend on the program, functional, cutoff and k-points
| Program | Functional | Cutoff (eV) | Cell | Å³/atom | k-points | Energy (eV) | Pressure (GPa) | Largest force (eV/Å) |
| --- | --- | --- | --- | --- | --- | --- | --- | --- |
| VASP | r2scan+rvv10 (spin) | 500 | Ag1Au7 | 17.760 | 8 | −364.59059 |  | 0.0000 |
| VASP | r2scan+rvv10 | 600 | Ag1Au7 | 17.318 | 8 | −364.68703 | −0.033 | 0.0000 |
| VASP | r2scan+rvv10 (spin) | 500 | Ag1Au7 | 17.318 | 16 | −364.86105 |  | 0.0000 |
| VASP | r2scan+rvv10 | 500 | Ag1Au7 | 17.318 | 16 | −364.86104 |  | 0.0000 |
| VASP | r2scan+rvv10 | 600 | Ag1Au7 | 17.318 | 20 | −364.96499 | −0.861 | 0.0000 |
| VASP | r2scan+rvv10 (spin) | 500 | Zn2F4 | 11.515 | 15 | −43.90478 |  | 0.0088 |
| VASP | r2scan+rvv10 | 600 | Zn2F4 | 11.451 | 12 | −43.88317 | −0.113 | 0.0015 |
| VASP | r2scan+rvv10 | 600 | Zn2F4 | 11.451 | 42 | −43.88317 | −0.083 | 0.0017 |
| VASP | r2scan+rvv10 (spin) | 500 | Tl4Ag8F20 | 13.678 | 8 | −469.06213 |  | 0.0756 |
| VASP | r2scan+rvv10 | 600 | Tl4Ag8F20 | 13.408 | 8 | −469.18582 | −0.019 | 0.0044 |
| VASP | r2scan+rvv10 | 600 | Tl4Ag8F20 | 13.408 | 22 | −469.18311 | −0.039 | 0.0040 |
| VASP | r2scan+rvv10 | 600 | Tl4Ag8F20 | 13.408 | 16 | −469.18310 | −0.041 | 0.0040 |
| VASP | r2scan+rvv10 (spin) | 500 | Zn2Ag2F6 | 12.443 | 10 | −91.80121 |  | 0.0285 |
| VASP | r2scan+rvv10 | 600 | Zn2Ag2F6 | 12.251 | 6 | −91.81609 | −0.014 | 0.0110 |
| VASP | r2scan+rvv10 | 600 | Zn2Ag2F6 | 12.251 | 28 | −91.81683 | −0.016 | 0.0111 |
| VASP | r2scan+rvv10 (spin) | 500 | K1Zn1F3 | 13.207 | 10 | −39.43371 |  | 0.0000 |
| VASP | r2scan+rvv10 | 600 | K1Zn1F3 | 13.108 | 8 | −39.42547 | −0.063 | 0.0000 |
| VASP | r2scan+rvv10 | 600 | K1Zn1F3 | 13.108 | 28 | −39.42582 | −0.052 | 0.0000 |
| VASP | r2scan+rvv10 (spin) | 500 | Zn1Tl1F3 | 13.950 | 10 | −81.40944 |  | 0.0000 |
| VASP | r2scan+rvv10 | 600 | Zn1Tl1F3 | 13.804 | 8 | −81.40357 | −0.002 | 0.0000 |
| VASP | r2scan+rvv10 | 600 | Zn1Tl1F3 | 13.804 | 20 | −81.40220 | 0.023 | 0.0000 |
| VASP | r2scan+rvv10 (spin) | 500 | Ag2Au2F8 | 14.799 | 8 | −174.21145 |  | 0.0761 |
| VASP | r2scan+rvv10 | 600 | Ag2Au2F8 | 14.321 | 5 | −174.24802 | 0.095 | 0.0035 |
| VASP | r2scan+rvv10 | 600 | Ag2Au2F8 | 14.321 | 20 | −174.25124 | 0.039 | 0.0089 |
| VASP | r2scan+rvv10 (spin) | 500 | K4Tl8F28 | 13.745 | 6 | −624.53423 |  | 0.0807 |
| VASP | r2scan+rvv10 | 600 | K4Tl8F28 | 13.541 | 4 | −624.46416 | −0.021 | 0.0142 |
| VASP | r2scan+rvv10 | 600 | K4Tl8F28 | 13.541 | 15 | −624.47017 | −0.018 | 0.0152 |
